# Phonons of Cu2O in DFT: RbCu2BO3

Calculated with VASP (r²SCAN+rVV10) and phonopy.

## The displacements

| Run | Atom | Displacement (Å) | Energy above the undisplaced cell (meV) | Restoring force over displacement (eV/Å²) | Electronic steps |
| --- | --- | --- | --- | --- | --- |
| 1 | O 1 | 0.0141 0.0141 0.0000 | 4.39 | 18.436 | 13 |
| 2 | Cu 33 | 0.0141 0.0141 0.0000 | 4.92 | 19.283 | 14 |
| 3 | O 1 | −0.0141 −0.0141 0.0000 | 4.39 | 18.431 | 14 |
| 4 | Cu 33 | −0.0141 −0.0141 0.0000 | 4.06 | 18.601 | 13 |

## The run that the report quotes

```
DAV:   8    -0.906544424168E+03   -0.71045E-03   -0.73777E-03  7896   0.588E-01    0.437E-01
DAV:   9    -0.906544366334E+03    0.57835E-04   -0.32302E-03  7008   0.394E-01    0.255E-01
DAV:  10    -0.906544537855E+03   -0.17152E-03   -0.24179E-03 12272   0.133E-01    0.105E-01
DAV:  11    -0.906544556125E+03   -0.18271E-04   -0.13965E-04  7152   0.739E-02    0.402E-02
DAV:  12    -0.906544559423E+03   -0.32975E-05   -0.45472E-05  8136   0.461E-02    0.287E-02
DAV:  13    -0.906544556528E+03    0.28949E-05   -0.17818E-05  5944   0.303E-02    0.193E-02
DAV:  14    -0.906544554915E+03    0.16125E-05   -0.44751E-06  3800   0.136E-02
   1 F= -.90654455E+03 E0= -.90654455E+03  d E =-.487865E-14
```

```
  FREE ENERGIE OF THE ION-ELECTRON SYSTEM (eV)
  ---------------------------------------------------
  free  energy   TOTEN  =      -906.54455492 eV

  energy  without entropy=     -906.54455492  energy(sigma->0) =     -906.54455492
 POSITION                                       TOTAL-FORCE (eV/Angst)
 -----------------------------------------------------------------------------------
     10.58383     -6.35030      2.11677         0.131607      0.131607     -0.124236
      6.35030      2.11677      2.11677        -0.001037     -0.000388      0.000630
     10.58383      2.11677      2.11677        -0.000491     -0.000491      0.000290
     14.81737      2.11677      2.11677         0.002032     -0.001055     -0.000039
     10.58383     -2.11677      2.11677        -0.000388     -0.001037      0.000630
     14.81737     -2.11677      2.11677        -0.000852     -0.000852      0.000357
     10.58383      6.35030      2.11677        -0.001055      0.002032     -0.000039
      6.35030     -2.11677      2.11677        -0.000177     -0.000177      0.000388
     19.05090      2.11677      6.35030         0.000644      0.000644      0.003760
     14.81737     -6.35030      6.35030        -0.000523     -0.000323     -0.000153
     10.58383      2.11677      6.35030        -0.000458     -0.000458      0.000798
     14.81737      2.11677      6.35030        -0.000774      0.000507      0.000350
     10.58383     -2.11677      6.35030        -0.000323     -0.000523     -0.000153
     14.81737     -2.11677      6.35030        -0.000800     -0.000800      0.000355
     19.05090     -2.11677      6.35030         0.000507     -0.000774      0.000350
     14.81737      6.35030      6.35030        -0.000118     -0.000118      0.000233
      4.23353      0.00000      4.23353         0.002159     -0.000664      0.000199
      8.46707      0.00000      4.23353        -0.000266     -0.000266      0.000358
     12.70060      0.00000      4.23353        -0.000936     -0.000326      0.000481
     16.93413     -0.00000      4.23353         0.122677      0.122677     -0.111817
     12.70060     -4.23353      4.23353        -0.000743     -0.000743      0.000606
      8.46707      4.23353      4.23353        -0.000326     -0.000936      0.000481
     12.70060      4.23353      4.23353        -0.000112     -0.000112      0.000608
      8.46707     -4.23353      4.23353        -0.000664      0.002159      0.000199
     12.70060     -0.00000      0.00000        -0.000166     -0.000165     -0.000019
      0.00000      0.00000      0.00000         0.000594      0.000594      0.003803
      4.23353      0.00000      0.00000        -0.000616      0.000619      0.000447
      8.46707      0.00000      0.00000        -0.000319     -0.000319      0.000756
      4.23353     -4.23353      0.00000        -0.000136     -0.000136     -0.000012
      8.46707     -4.23353      0.00000         0.000619     -0.000616      0.000447
      4.23353      4.23353      0.00000        -0.000614     -0.000614      0.000274
      8.46707      4.23353      0.00000        -0.000165     -0.000166     -0.000019
     18.00666      1.07253      3.17515        -0.272707     -0.272707      0.248052
      5.29192      1.05838      3.17515        -0.020538     -0.021334      0.021212
      9.52545      1.05838      3.17515        -0.020778     -0.020778      0.020979
     13.75898      1.05838      3.17515        -0.020621     -0.021364      0.021243
      9.52545     -3.17515      3.17515        -0.021334     -0.020538      0.021212
     13.75898     -3.17515      3.17515        -0.020350     -0.020350      0.020885
      9.52545      5.29192      3.17515        -0.021364     -0.020621      0.021243
     13.75898      5.29192      3.17515        -0.021453     -0.021453      0.021633
     17.99252      1.05838      7.40868        -0.020925     -0.020925      0.021447
     22.22605      1.05838      7.40868        -0.021667     -0.021525      0.021179
      9.52545      1.05838      7.40868        -0.021108     -0.021108      0.021645
     13.75898      1.05838      7.40868        -0.020606     -0.020933      0.020459
     17.99252      5.29192      7.40868        -0.021525     -0.021667      0.021179
     13.75898     -3.17515      7.40868        -0.021046     -0.021046      0.020948
     17.99252     -3.17515      7.40868        -0.020933     -0.020606      0.020459
     13.75898      5.29192      7.40868        -0.021086     -0.021086      0.020795
      3.17515      1.05838      1.05838         0.027447     -0.027600     -0.027258
      7.40868      1.05838      1.05838         0.021084     -0.021471     -0.021002
     11.64222      1.05838      1.05838         0.020653     -0.021086     -0.020651
     15.87575      1.05838      1.05838         0.019581     -0.021308     -0.021771
     11.64222     -3.17515      1.05838         0.020517     -0.021277     -0.020703
      7.40868      5.29192      1.05838         0.020808     -0.020848     -0.020482
     11.64222      5.29192      1.05838         0.020700     -0.021132     -0.020761
      7.40868     -3.17515      1.05838         0.020452     -0.020942     -0.020690
     20.10928      1.05838      5.29192         0.019487     -0.020991     -0.021539
      7.40868      1.05838      5.29192         0.020843     -0.021300     -0.020837
     11.64222      1.05838      5.29192         0.021082     -0.021388     -0.021098
     15.87575      1.05838      5.29192         0.027277     -0.027515     -0.027073
     11.64222     -3.17515      5.29192         0.020700     -0.020979     -0.020415
     15.87575     -3.17515      5.29192         0.020585     -0.021178     -0.020586
     11.64222      5.29192      5.29192         0.020767     -0.021206     -0.020842
     15.87575      5.29192      5.29192         0.020548     -0.021038     -0.020678
      9.52545     -5.29192      1.05838        -0.027600      0.027447     -0.027258
      5.29192      3.17515      1.05838        -0.021277      0.020517     -0.020703
      9.52545      3.17515      1.05838        -0.021086      0.020653     -0.020651
     13.75898      3.17515      1.05838        -0.021132      0.020700     -0.020761
      9.52545     -1.05838      1.05838        -0.021471      0.021084     -0.021002
     13.75898     -1.05838      1.05838        -0.020848      0.020808     -0.020482
      9.52545      7.40868      1.05838        -0.021308      0.019581     -0.021771
      5.29192     -1.05838      1.05838        -0.020942      0.020452     -0.020690
     17.99252      3.17515      5.29192        -0.020991      0.019487     -0.021539
     13.75898     -5.29192      5.29192        -0.020979      0.020700     -0.020415
      9.52545      3.17515      5.29192        -0.021388      0.021082     -0.021098
     13.75898      3.17515      5.29192        -0.021206      0.020767     -0.020842
      9.52545     -1.05838      5.29192        -0.021300      0.020843     -0.020837
     13.75898     -1.05838      5.29192        -0.021178      0.020585     -0.020586
     17.99252     -1.05838      5.29192        -0.027515      0.027277     -0.027073
     13.75898      7.40868      5.29192        -0.021038      0.020548     -0.020678
     11.64222     -5.29192      3.17515         0.029371      0.029371      0.025806
      7.40868      3.17515      3.17515         0.021138      0.020987      0.021470
     11.64222      3.17515      3.17515         0.020795      0.020795      0.021445
     15.87575      3.17515      3.17515         0.020320      0.020415      0.021296
     11.64222     -1.05838      3.17515         0.020987      0.021138      0.021470
     15.87575     -1.05838      3.17515         0.029276      0.029276      0.025661
     11.64222      7.40868      3.17515         0.020415      0.020320      0.021296
      7.40868     -1.05838      3.17515         0.020633      0.020633      0.021245
     20.10928      3.17515      7.40868         0.020476      0.020476      0.020919
     15.87575     -5.29192      7.40868         0.020691      0.020832      0.021028
     11.64222      3.17515      7.40868         0.020641      0.020641      0.021273
     15.87575      3.17515      7.40868         0.020708      0.020616      0.020789
     11.64222     -1.05838      7.40868         0.020832      0.020691      0.021028
     15.87575     -1.05838      7.40868         0.020521      0.020521      0.021326
     20.10928     -1.05838      7.40868         0.020616      0.020708      0.020789
     15.87575      7.40868      7.40868         0.020569      0.020569      0.021046
 -----------------------------------------------------------------------------------
    total drift:                                0.022431      0.022614     -0.021035
```

## Frequencies at the wave vectors that the supercell holds, in THz

(0.000, 0.500, 0.000): 0.90 0.90 2.34 2.34 2.53 2.53 2.98 2.98 3.00 3.00 7.36 7.36 16.97 16.97 18.47 18.47 19.13 19.13

(0.250, 0.250, −0.250): 1.32 1.32 2.28 2.55 2.55 2.61 2.72 2.72 3.76 3.76 4.94 9.27 16.53 16.53 18.31 18.59 19.44 19.44

(0.500, 0.500, 0.000): 1.45 1.45 2.53 2.53 2.62 2.62 2.68 2.68 3.03 3.03 7.44 7.44 16.94 16.94 18.38 18.38 19.14 19.14

(0.500, 0.500, 0.500): 2.04 2.04 2.04 2.46 2.46 2.46 3.51 3.51 3.51 3.53 3.53 11.02 16.17 16.17 16.17 19.68 19.68 19.68

Further known sources of error: the phonons' missing dipole–dipole term.
